# A search for the first reaction for F2-1: K2Na5Li19Cu4Ag2Cl32

Its self-consistent runs, the preliminary ones and those for corrections included. Energies and band edges depend on the cutoff and k-points, and different programs and functionals share no zero
| Program | Functional | Cutoff (eV) | Cell | Å³/atom | k-points | Energy (eV) | Pressure (GPa) | Largest force (eV/Å) |
| --- | --- | --- | --- | --- | --- | --- | --- | --- |
| VASP | r2scan+rvv10 (spin) | 500 | Ag1Cl1 | 21.444 | 10 | −25.80402 |  | 0.0000 |
| VASP | r2scan+rvv10 | 600 | Ag1Cl1 | 20.829 | 8 | −25.82017 | 0.023 | 0.0000 |
| VASP | r2scan+rvv10 | 600 | Ag1Cl1 | 20.829 | 29 | −25.83056 | 0.046 | 0.0000 |
| VASP | r2scan+rvv10 (spin) | 500 | Cl4Cu3 | 20.841 | 8 | −59.62369 |  | 0.0148 |
| VASP | r2scan+rvv10 | 600 | Cl4Cu3 | 20.216 | 12 | −59.58396 | 0.021 | 0.0034 |
| VASP | r2scan+rvv10 (spin) | 500 | Cl4Cu3 | 20.216 | 18 | −59.60940 |  | 0.0207 |
| VASP | r2scan+rvv10 | 500 | Cl4Cu3 | 20.216 | 18 | −59.59872 |  | 0.0183 |
| VASP | r2scan+rvv10 (spin) | 500 | Cl4Cu3 | 20.216 | 18 | −59.60940 |  | 0.0211 |
| VASP | r2scan+rvv10 (spin) | 500 | Cl4Cu3 | 20.216 | 21 | −59.60941 |  | 0.0204 |
| VASP | r2scan+rvv10 (spin) | 600 | Cl4Cu3 | 20.216 | 48 | −59.61349 | 0.201 | 0.0224 |
| VASP | r2scan+rvv10 (spin) | 500 | Li1Cl1 | 16.998 | 10 | −14.03082 |  | 0.0000 |
| VASP | r2scan+rvv10 | 600 | Li1Cl1 | 16.451 | 10 | −14.03993 | −0.006 | 0.0000 |
| VASP | r2scan+rvv10 | 600 | Li1Cl1 | 16.451 | 35 | −14.04104 | 0.012 | 0.0000 |
| VASP | r2scan+rvv10 (spin) | 500 | Na1Cl1 | 21.943 | 10 | −13.30872 |  | 0.0000 |
| VASP | r2scan+rvv10 | 600 | Na1Cl1 | 21.407 | 8 | −13.31157 | 0.001 | 0.0000 |
| VASP | r2scan+rvv10 | 600 | Na1Cl1 | 21.407 | 22 | −13.31332 | 0.087 | 0.0000 |
| VASP | r2scan+rvv10 (spin) | 500 | K4Cu4Cl10 | 24.650 | 6 | −157.99734 |  | 0.1032 |
| VASP | r2scan+rvv10 (spin) | 600 | K4Cu4Cl10 | 24.301 | 9 | −158.03093 | −0.010 | 0.0080 |
| VASP | r2scan+rvv10 | 500 | K4Cu4Cl10 | 24.301 | 13 | −157.82145 |  | 0.0720 |
| VASP | r2scan+rvv10 (spin) | 500 | K4Cu4Cl10 | 24.301 | 13 | −158.04091 |  | 0.0328 |
| VASP | r2scan+rvv10 (spin) | 500 | K4Cu4Cl10 | 24.301 | 18 | −157.96688 |  | 0.1126 |
| VASP | r2scan+rvv10 (spin) | 500 | K4Cu4Cl10 | 24.301 | 13 | −158.04092 |  | 0.0327 |
| VASP | r2scan+rvv10 (spin) | 600 | K4Cu4Cl10 | 24.301 | 32 | −158.05545 | −0.002 | 0.0228 |
| VASP | r2scan+rvv10 | 600 | O1H2 | 650.000 | 1 | −15.06426 | −0.002 | 0.0012 |
| VASP | r2scan+rvv10 | 600 | O1H2 | 650.000 | 1 | −15.06427 | −0.002 | 0.0012 |
| VASP | r2scan+rvv10 (spin) | 500 | H24O12 | 7.553 | 6 | −189.25167 |  | 0.1471 |
| VASP | r2scan+rvv10 | 600 | H24O12 | 7.623 | 6 | −189.36404 | 0.038 | 0.0118 |
| VASP | r2scan+rvv10 | 600 | H24O12 | 7.623 | 16 | −189.36341 | −0.243 | 0.0126 |
| VASP | r2scan+rvv10 (spin) | 500 | H24O12 | 7.799 | 6 | −189.14530 |  | 0.1302 |
| VASP | r2scan+rvv10 | 600 | H24O12 | 7.701 | 6 | −189.29032 | 0.011 | 0.0062 |
| VASP | r2scan+rvv10 | 600 | H24O12 | 7.701 | 18 | −189.29003 | −0.193 | 0.0065 |
| VASP | r2scan+rvv10 (spin) | 500 | H8O4 | 6.227 | 12 | −63.04217 |  | 0.1829 |
| VASP | r2scan+rvv10 | 600 | H8O4 | 6.064 | 12 | −63.09340 | 0.126 | 0.0226 |
| VASP | r2scan+rvv10 | 600 | H8O4 | 6.064 | 40 | −63.09294 | −0.169 | 0.0225 |
| VASP | r2scan+rvv10 (spin) | 500 | Li4H8Cl4O4 | 11.074 | 12 | −119.66492 |  | 0.1996 |
| VASP | r2scan+rvv10 | 600 | Li4H8Cl4O4 | 10.821 | 7 | −119.73943 | −0.041 | 0.0154 |
| VASP | r2scan+rvv10 | 600 | Li4H8Cl4O4 | 10.821 | 26 | −119.74106 | −0.114 | 0.0152 |
| VASP | r2scan+rvv10 (spin) | 500 | Na3Ag1Cl4 | 21.967 | 8 | −65.69444 |  | 0.0060 |
| VASP | r2scan+rvv10 | 600 | Na3Ag1Cl4 | 21.201 | 5 | −65.72911 | 0.034 | 0.0009 |
| VASP | r2scan+rvv10 | 600 | Na3Ag1Cl4 | 21.201 | 20 | −65.74154 | 0.104 | 0.0002 |
| VASP | r2scan+rvv10 (spin) | 500 | K8Cu4Cl12 | 25.786 | 8 | −217.74290 |  | 0.0494 |
| VASP | r2scan+rvv10 | 600 | K8Cu4Cl12 | 24.900 | 4 | −217.84423 | 0.028 | 0.0092 |
| VASP | r2scan+rvv10 | 600 | K8Cu4Cl12 | 24.900 | 15 | −217.84632 | 0.009 | 0.0081 |
| VASP | r2scan+rvv10 (spin) | 500 | Cu4Li2Cl8 | 18.862 | 10 | −112.12367 |  | 0.1153 |
| VASP | r2scan+rvv10 (spin) | 600 | Cu4Li2Cl8 | 18.596 | 10 | −112.15432 | 0.018 | 0.0050 |
| VASP | r2scan+rvv10 (spin) | 600 | Cu4Li2Cl8 | 18.596 | 34 | −112.15460 | 0.037 | 0.0049 |
| VASP | r2scan+rvv10 | 500 | Cu4Li2Cl8 | 18.596 | 14 | −111.89604 |  | 0.1055 |
| VASP | r2scan+rvv10 (spin) | 500 | Cu4Li2Cl8 | 18.596 | 14 | −112.14172 |  | 0.0051 |
| VASP | r2scan+rvv10 (spin) | 500 | Cu4Li2Cl8 | 18.596 | 14 | −112.14172 |  | 0.0041 |
| VASP | r2scan+rvv10 (spin) | 500 | Cu4Li2Cl8 | 18.596 | 14 | −112.12826 |  | 0.0262 |
| VASP | r2scan+rvv10 (spin) | 500 | Cu8Li4Cl16 | 18.596 | 11 | −224.27353 |  | 0.0242 |
| VASP | r2scan+rvv10 (spin) | 500 | Cu4Li2Cl8 | 18.596 | 17 | −112.14204 |  | 0.0056 |
| VASP | r2scan+rvv10 (spin) | 600 | Cu4Li2Cl8 | 18.596 | 24 | −112.15414 | 0.043 | 0.0049 |
| VASP | r2scan+rvv10 (spin) | 500 | Li4H16Cl4O8 | 9.796 | 10 | −182.97882 |  | 0.2201 |
| VASP | r2scan+rvv10 | 600 | Li4H16Cl4O8 | 9.562 | 7 | −183.10836 | 0.042 | 0.0331 |
| VASP | r2scan+rvv10 | 600 | Li4H16Cl4O8 | 9.562 | 24 | −183.10945 | −0.081 | 0.0327 |
| VASP | r2scan+rvv10 (spin) | 500 | Na4Ag1Cl5 | 21.953 | 9 | −78.99298 |  | 0.0196 |
| VASP | r2scan+rvv10 | 600 | Na4Ag1Cl5 | 21.235 | 6 | −79.04038 | 0.027 | 0.0055 |
| VASP | r2scan+rvv10 | 600 | Na4Ag1Cl5 | 21.235 | 24 | −79.04190 | 0.128 | 0.0052 |
| VASP | r2scan+rvv10 (spin) | 500 | K4Cu4Cl12 | 24.316 | 7 | −171.76968 |  | 0.3450 |
| VASP | r2scan+rvv10 (spin) | 600 | K4Cu4Cl12 | 23.138 | 7 | −171.91980 | −0.023 | 0.0040 |
| VASP | r2scan+rvv10 | 500 | K4Cu4Cl12 | 23.138 | 7 | −170.80355 |  | 0.4245 |
| VASP | r2scan+rvv10 (spin) | 500 | K4Cu4Cl12 | 23.138 | 7 | −171.91446 |  | 0.0080 |
| VASP | r2scan+rvv10 (spin) | 500 | K4Cu4Cl12 | 23.138 | 7 | −171.92660 |  | 0.0824 |
| VASP | r2scan+rvv10 (spin) | 500 | K4Cu4Cl12 | 23.138 | 7 | −171.91897 |  | 0.0111 |
| VASP | r2scan+rvv10 (spin) | 500 | K8Cu8Cl24 | 23.138 | 4 | −343.83677 |  | 0.0836 |
| VASP | r2scan+rvv10 (spin) | 500 | K4Cu4Cl12 | 23.138 | 7 | −171.91437 |  | 0.0075 |
| VASP | r2scan+rvv10 (spin) | 600 | K4Cu4Cl12 | 23.138 | 20 | −171.93197 | 0.032 | 0.0871 |
| VASP | r2scan+rvv10 (spin) | 500 | Na2Ag1Cl3 | 21.952 | 15 | −52.37664 |  | 0.0196 |
| VASP | r2scan+rvv10 | 600 | Na2Ag1Cl3 | 21.142 | 8 | −52.41677 | 0.049 | 0.0062 |
| VASP | r2scan+rvv10 | 600 | Na2Ag1Cl3 | 21.142 | 34 | −52.41756 | 0.143 | 0.0062 |
| VASP | r2scan+rvv10 (spin) | 500 | K1Cu6Cl8 | 20.387 | 6 | −130.55133 |  | 0.1033 |
| VASP | r2scan+rvv10 (spin) | 600 | K1Cu6Cl8 | 19.791 | 8 | −130.59860 | 0.151 | 0.0083 |
| VASP | r2scan+rvv10 | 500 | K1Cu6Cl8 | 19.791 | 12 | −130.53717 |  | 0.0137 |
| VASP | r2scan+rvv10 (spin) | 500 | K1Cu6Cl8 | 19.791 | 12 | −130.58335 |  | 0.0152 |
| VASP | r2scan+rvv10 (spin) | 500 | K1Cu6Cl8 | 19.791 | 12 | −130.53717 |  | 0.0138 |
| VASP | r2scan+rvv10 (spin) | 500 | K2Cu12Cl16 | 19.791 | 6 | −261.08351 |  | 0.0284 |
| VASP | r2scan+rvv10 (spin) | 500 | K1Cu6Cl8 | 19.791 | 28 | −130.53711 |  | 0.0133 |
| VASP | r2scan+rvv10 (spin) | 600 | K1Cu6Cl8 | 19.791 | 32 | −130.60025 | 0.125 | 0.0185 |
| VASP | r2scan+rvv10 (spin) | 500 | K6Cu6Cl16 | 24.598 | 4 | −243.80130 |  | 0.1666 |
| VASP | r2scan+rvv10 | 600 | K6Cu6Cl16 | 23.739 | 4 | −243.90705 | 0.054 | 0.0096 |
| VASP | r2scan+rvv10 | 600 | K6Cu6Cl16 | 23.739 | 24 | −243.88337 | 0.044 | 0.0241 |
| VASP | r2scan+rvv10 | 600 | K6Cu6Cl16 | 23.739 | 12 | −243.88260 | 0.037 | 0.0243 |
| VASP | r2scan+rvv10 (spin) | 500 | Na5Cl6Li1 | 21.153 | 10 | −80.46149 |  | 0.0303 |
| VASP | r2scan+rvv10 | 600 | Na5Cl6Li1 | 20.565 | 8 | −80.49197 | 0.021 | 0.0051 |
| VASP | r2scan+rvv10 | 600 | Na5Cl6Li1 | 20.565 | 33 | −80.49394 | 0.132 | 0.0044 |
